# Excerpts of the magnetic runs: Y2Ti3Pb3H30 (part 1 of 2)

These runs are our DFT code's, and start from VASP's structure. Unless another functional is named they are based on r²SCAN, with a Hubbard U where the polymorph has one.

The nominal charges in Y2Ti3Pb3H30 are Y +3, Ti +4, Pb +4 and H -1.

Starting structure, polymorph S187, as r²SCAN+rVV10 relaxed it
atoms  volume (Å³ an atom)
38     13.455

The state that goes on, after relaxation of the cell and atoms in r²SCAN+D4, polymorph S187
state    atoms  volume (Å³ an atom)  space group  E (eV)        gap (eV)  moments (μB)
start 1  38     13.593               P1           -51480.99543  0.0       Ti +0.15,+0.56,+0.32

The primitive cell to which the supercells and wavevectors below refer, and its spins, polymorph S187
a =   3.4170   0.0025   0.0043  (Å; length 3.417)
b =   0.0107   5.2577   0.0182  (Å; length 5.258)
c =   0.7750   1.3884  28.7573  (Å; length 28.801)
element  fractional position   moment (μB)
Ti       0.9447 0.4116 0.8519  +0.56
Ti       0.4655 0.6093 0.7667  +0.32


The order that is called the lowest from here on, polymorph S187
uu in 100/010/001
It lies 0.018 meV a primitive cell above uuuu in 100/011/002, and is taken because a near-tie goes to the earlier supercell in a fixed list, and to parallel spins.

Heisenberg fit, E = −Σ J s·s′ over pairs of unit spins within 13.5 Å, polymorph S187: 2 orders, rms energy 19.519 meV, rms miss of an order that is left out 0.000 meV
some of these starts ended in one order and so predict each other, which makes this miss far too small
pair   distance (Å)  pairs a cell  J (meV)         error (meV)
Ti–Ti  3.12–3.13     2             not determined
Ti–Ti  3.42–3.42     2             not determined
Ti–Ti  5.26–5.28     4             2.117           0.897
Ti–Ti  5.75–5.76     2             not determined
Ti–Ti  6.26–6.28     4             not determined
Ti–Ti  6.83–6.86     4             not determined
Ti–Ti  7.14–7.16     2             not determined
Ti–Ti  8.38–8.40     2             not determined
Ti–Ti  8.61–8.63     4             not determined
Ti–Ti  8.93–8.94     2             not determined
Ti–Ti  9.88–10.06    4             not determined
Ti–Ti  10.25–10.25   2             not determined
Ti–Ti  10.52–10.52   2             not determined
Ti–Ti  10.80–10.83   2             not determined
Ti–Ti  11.05–11.17   6             not determined
Ti–Ti  11.51–11.53   4             not determined
Ti–Ti  11.81–11.82   2             not determined
Ti–Ti  12.24–12.25   2             not determined
Ti–Ti  12.53–12.56   4             not determined
Ti–Ti  12.75–12.78   2             not determined
Ti–Ti  12.95–13.10   4             not determined




No Monte Carlo for polymorph S187, as the fit doesn't determine the couplings: it has under four orders
range of the orders' energies, a spin, over k_B (K): 113

The lowest order after its own relaxation in r²SCAN+D4, polymorph S187
state         atoms  volume (Å³ an atom)  space group  E (eV)        gap (eV)  moments (μB)
lowest order  38     13.594               P1           -51481.01054  0.0       Ti +0.15,+0.57,+0.37



Our DFT code, the lowest of the runs with spin–orbit coupling, polymorph S187. Fully relativistic potentials give this energy a zero of its own
Magnetization: |M| = 1.8033 μB,  M = (+1.8033, -0.0039, -0.0107) μB
E sigma→0 (E₀):  -51367.962205 eV

On the structure relaxed in HSE06+D4, polymorph S187 (38 atoms, P1, 13.335 Å³ an atom). The gaps are between the points of a coarse k-mesh, and so are upper limits
method and order          E (eV)        gap (eV)  net moment (μB)  moments (μB)
HSE06+D4, lowest order    -51416.45995  0.0       1.0              Ti -0.55,+0.61,+0.62
HSE06+D4, parallel spins  -51416.48166  0.0       -1.0             Ti +0.54,-0.67,-0.55
runs in which some moments turned over or changed size, to under a third, and which so ended in another state than they started in: the second row

The lowest order's own cell after that relaxation, and its moments over 0.3 μB, polymorph S187
a =   3.4176   0.0191   0.0419  (Å; length 3.418)
b =   0.0364   5.3171   0.1239  (Å; length 5.319)
c =   1.0970   1.9874  27.9466  (Å; length 28.039)
element  fractional position   moment (μB)
Ti       0.9828 0.0558 0.7627  -0.55
Ti       0.9610 0.3679 0.8485  +0.61
Ti       0.4456 0.5878 0.7619  +0.62

Starting structure, polymorph S27, as r²SCAN+rVV10 relaxed it
atoms  volume (Å³ an atom)
38     13.346

The state that goes on, after relaxation of the cell and atoms in r²SCAN+D4, polymorph S27
state    atoms  volume (Å³ an atom)  space group  E (eV)        gap (eV)  moments (μB)
start 1  38     13.461               P1           -51482.14756  0.0       Ti +0.20,+0.02,+0.25

The lowest order after its own relaxation in r²SCAN+D4, polymorph S27
state         atoms  volume (Å³ an atom)  space group  E (eV)        gap (eV)  moments (μB)
lowest order  38     13.461               P1           -51482.14756  0.0       Ti +0.20,+0.02,+0.25



Our DFT code, the lowest of the runs with spin–orbit coupling, polymorph S27. Fully relativistic potentials give this energy a zero of its own
Magnetization: |M| = 0.8463 μB,  M = (+0.8462, -0.0003, +0.0093) μB
E sigma→0 (E₀):  -51368.737378 eV

On the structure relaxed in HSE06+D4, polymorph S27 (38 atoms, P1, 13.129 Å³ an atom). The gaps are between the points of a coarse k-mesh, and so are upper limits
method and order          E (eV)        gap (eV)  net moment (μB)  moments (μB)
HSE06+D4, lowest order    -51417.19403  0.0       0.5              Ti +0.15,-0.50,+0.55
HSE06+D4, parallel spins  -51417.19403  0.0       0.5              Ti +0.15,-0.50,+0.55
runs in which some moments turned over or changed size, to under a third, and which so ended in another state than they started in: the second row

The lowest order's own cell after that relaxation, and its moments over 0.3 μB, polymorph S27
a =   3.1988  -0.0020   0.0164  (Å; length 3.199)
b =   0.0030   3.4117   0.0021  (Å; length 3.412)
c =   1.2444   1.7042  45.7223  (Å; length 45.771)
element  fractional position   moment (μB)
Ti       0.4212 0.0766 0.0877  +0.40
Ti       0.4693 0.1214 0.9996  -0.57
Ti       0.9490 0.5993 0.0442  +0.52

Starting structure, polymorph S5, from a relaxation in r²SCAN+rVV10 that didn't meet its tolerances
atoms  volume (Å³ an atom)
38     12.105

The state that goes on, after relaxation of the cell and atoms in r²SCAN+D4, polymorph S5
state    atoms  volume (Å³ an atom)  space group  E (eV)        gap (eV)  moments (μB)
start 1  38     11.961               P1           -51482.36142  0.0       Ti +0.31,-0.01,+0.38

The primitive cell to which the supercells and wavevectors below refer, and its spins, polymorph S5
a =   3.2875   0.0119  -0.0684  (Å; length 3.288)
b =   0.0122   3.3969  -0.0128  (Å; length 3.397)
c =  -1.4209  -1.2362  40.7338  (Å; length 40.777)
element  fractional position   moment (μB)
Ti       0.3720 0.9907 0.0614  +0.31
Ti       0.8399 0.4705 0.0124  +0.38

Collinear spin orders in r²SCAN, polymorph S5: the lowest 9 of 9, each against parallel spins in its own supercell (rows of the matrix on the primitive cell)
supercell    spins                 above parallel (meV a primitive cell)  gap (eV)
101/011/002  uuuu                  0.001                                  0.00
101/011/002  uuuu                  0.001                                  0.00
101/011/002  dddd                  0.001                                  0.00
100/010/002  uuuu                  0.002                                  0.00
101/010/002  uuuu                  0.004                                  0.00
100/010/001  uu                    0.405                                  0.00
100/011/002  uuuu                  1.755                                  0.00
101/010/002  uddd (sizes changed)  19.613                                 0.00
100/011/002  uudd (sizes changed)  28.573                                 0.00
sizes changed or none kept: the order's moments changed size by over a third, or vanished. It is ranked, but left out of any Heisenberg fit

The order that is called the lowest from here on, polymorph S5
uu in 100/010/001

The lowest order after its own relaxation in r²SCAN+D4, polymorph S5
state         atoms  volume (Å³ an atom)  space group  E (eV)        gap (eV)  moments (μB)
lowest order  38     11.961               P1           -51482.36142  0.0       Ti +0.31,-0.01,+0.38



Our DFT code, the lowest of the runs with spin–orbit coupling, polymorph S5. Fully relativistic potentials give this energy a zero of its own
Magnetization: |M| = 1.2061 μB,  M = (-0.8546, +0.8419, +0.1245) μB
E sigma→0 (E₀):  -51368.881320 eV

On the structure relaxed in HSE06+D4, polymorph S5 (38 atoms, P1, 11.687 Å³ an atom). The gaps are between the points of a coarse k-mesh, and so are upper limits
method and order          E (eV)        gap (eV)  net moment (μB)  moments (μB)
HSE06+D4, lowest order    -51417.50848  0.0       1.17             Ti +0.48,-0.53,+0.56
HSE06+D4, parallel spins  -51417.50848  0.0       1.17             Ti +0.48,-0.53,+0.56
runs in which some moments turned over or changed size, to under a third, and which so ended in another state than they started in: the second row

The lowest order's own cell after that relaxation, and its moments over 0.3 μB, polymorph S5
a =   3.2580   0.0006  -0.0625  (Å; length 3.259)
b =   0.0005   3.4048  -0.0065  (Å; length 3.405)
c =  -1.3454  -1.1614  40.0624  (Å; length 40.102)
element  fractional position   moment (μB)
Ti       0.3518 0.9856 0.0623  +0.48
Ti       0.3049 0.9489 0.9638  -0.53
Ti       0.8372 0.4675 0.0145  +0.56

Starting structure, polymorph F1 (state F1-1), as r²SCAN+rVV10 relaxed it
atoms  volume (Å³ an atom)
38     11.830

The state that goes on, after relaxation of the cell and atoms in r²SCAN+D4, polymorph F1
state    atoms  volume (Å³ an atom)  space group  E (eV)        gap (eV)  moments (μB)
start 1  38     11.947               P1           -51482.47803  0.0       Ti +0.57,+0.30,+0.04

The primitive cell to which the supercells and wavevectors below refer, and its spins, polymorph F1
a =   3.3147  -0.0004  -0.0412  (Å; length 3.315)
b =   0.0001   3.3383  -0.0018  (Å; length 3.338)
c =   0.9753   1.4979  41.0151  (Å; length 41.054)
element  fractional position   moment (μB)
Ti       0.7930 0.4823 0.9885  +0.57

Collinear spin orders in r²SCAN, polymorph F1: the lowest 3 of 3, each against parallel spins in its own supercell (rows of the matrix on the primitive cell)
supercell    spins               above parallel (meV a primitive cell)  gap (eV)
101/010/002  uu                  -0.000                                 0.00
101/011/002  uu                  0.704                                  0.00
100/011/002  ud (sizes changed)  80.576                                 0.00
sizes changed or none kept: the order's moments changed size by over a third, or vanished. It is ranked, but left out of any Heisenberg fit

The order that is called the lowest from here on, polymorph F1
uu in 100/011/002
It lies 0.000 meV a primitive cell above uu in 101/010/002, and is taken because a near-tie goes to the earlier supercell in a fixed list, and to parallel spins.

The lowest order after its own relaxation in r²SCAN+D4, polymorph F1. A supercell has its own k-mesh, so this energy doesn't compare with the primitive cell's
state         atoms  volume (Å³ an atom)  space group  E (eV)         gap (eV)  moments (μB)
lowest order  76     11.947               P1           -102964.95603  0.0       Ti +0.57,+0.30,+0.04,+0.57,+0.30,+0.04


Our DFT code, the lowest of the runs with spin–orbit coupling, polymorph F1. Fully relativistic potentials give this energy a zero of its own
Magnetization: |M| = 2.9988 μB,  M = (-0.6956, -0.2826, +2.9033) μB
E sigma→0 (E₀):  -102737.879943 eV

On the structure relaxed in HSE06+D4, polymorph F1 (76 atoms, P1, 11.649 Å³ an atom). The gaps are between the points of a coarse k-mesh, and so are upper limits
method and order        E (eV)         gap (eV)  net moment (μB)  moments (μB)
HSE06+D4, lowest order  -102835.19328  0.0       3.0              Ti +0.63,+0.39,-0.13,+0.63,+0.39,-0.13

The lowest order's own cell after that relaxation, and its moments over 0.3 μB, polymorph F1
a =  -3.2866   0.0006   0.0488  (Å; length 3.287)
b =  -0.0004   6.6150  -0.0070  (Å; length 6.615)
c =  -0.8695   1.8452 -40.7095  (Å; length 40.761)
element  fractional position   moment (μB)
Ti       0.1981 0.7351 0.0117  +0.63
Ti       0.6959 0.4711 0.0614  +0.39
Ti       0.1981 0.2351 0.0117  +0.63
Ti       0.6959 0.9710 0.0614  +0.39

Starting structure, polymorph F2 (state F2-1), as r²SCAN+rVV10 relaxed it
atoms  volume (Å³ an atom)
38     12.095

The state that goes on, after relaxation of the cell and atoms in r²SCAN+D4, polymorph F2
state    atoms  volume (Å³ an atom)  space group  E (eV)        gap (eV)  moments (μB)
start 1  38     12.18                P1           -51482.35358  0.0       Ti +0.17,+0.26,+0.23

The lowest order after its own relaxation in r²SCAN+D4, polymorph F2
state         atoms  volume (Å³ an atom)  space group  E (eV)        gap (eV)  moments (μB)
lowest order  38     12.191               P1           -51482.35517  0.0       Ti +0.18,+0.24,+0.24



Our DFT code, the lowest of the runs with spin–orbit coupling, polymorph F2. Fully relativistic potentials give this energy a zero of its own
Magnetization: |M| = 1.2698 μB,  M = (-1.2698, +0.0003, -0.0012) μB
E sigma→0 (E₀):  -51368.907878 eV

On the structure relaxed in HSE06+D4, polymorph F2 (38 atoms, P1, 12.049 Å³ an atom). The gaps are between the points of a coarse k-mesh, and so are upper limits
method and order          E (eV)        gap (eV)  net moment (μB)  moments (μB)
HSE06+D4, lowest order    -51417.27898  0.0       0.17             Ti +0.24,-0.06,+0.03
HSE06+D4, parallel spins  -51417.27932  0.0       0.33             Ti +0.26,+0.16,-0.17
runs in which some moments turned over or changed size, to under a third, and which so ended in another state than they started in: the first row; the second row

The lowest order's own cell after that relaxation, and its moments over 0.3 μB, polymorph F2
a =   3.2260  -0.0087  -0.0027  (Å; length 3.226)
b =  -0.0091   3.4297   0.0045  (Å; length 3.430)
c =  -1.5034   0.0549  41.3854  (Å; length 41.413)
element  fractional position   moment (μB)
Ti       0.9550 0.6472 0.0041  -0.32
Ti       0.4793 0.1457 0.0550  +0.60

Starting structure, polymorph S1, as r²SCAN+rVV10 relaxed it
atoms  volume (Å³ an atom)
38     11.435

The state that goes on, after relaxation of the cell and atoms in r²SCAN+D4, polymorph S1
state    atoms  volume (Å³ an atom)  space group  E (eV)        gap (eV)  moments (μB)
start 1  38     11.862               P1           -51482.36538  0.0       Ti +0.26,-0.29,+0.26

The lowest order after its own relaxation in r²SCAN+D4, polymorph S1
state         atoms  volume (Å³ an atom)  space group  E (eV)        gap (eV)  moments (μB)
lowest order  38     11.862               P1           -51482.36538  0.0       Ti +0.26,-0.29,+0.26



Our DFT code, the lowest of the runs with spin–orbit coupling, polymorph S1. Fully relativistic potentials give this energy a zero of its own
Magnetization: |M| = 0.5452 μB,  M = (-0.0050, +0.5451, +0.0071) μB
E sigma→0 (E₀):  -51368.853787 eV

On the structure relaxed in HSE06+D4, polymorph S1 (38 atoms, P1, 11.631 Å³ an atom). The gaps are between the points of a coarse k-mesh, and so are upper limits
method and order          E (eV)        gap (eV)  net moment (μB)  moments (μB)
HSE06+D4, lowest order    -51417.51015  0.0       0.83             Ti +0.43,-0.54,+0.54
HSE06+D4, parallel spins  -51417.50214  0.0       0.67             Ti +0.42,-0.61,+0.54
runs in which some moments turned over or changed size, to under a third, and which so ended in another state than they started in: the second row

The lowest order's own cell after that relaxation, and its moments over 0.3 μB, polymorph S1
a =   3.2833  -0.0016   0.0072  (Å; length 3.283)
b =   0.0040   3.3989   0.0051  (Å; length 3.399)
c =   0.2003   1.1164  39.6075  (Å; length 39.624)
element  fractional position   moment (μB)
Ti       0.5747 0.0171 0.0656  +0.43
Ti       0.5851 0.0519 0.9665  -0.54
Ti       0.0806 0.5342 0.0175  +0.54

Starting structure, polymorph S16, from a relaxation in r²SCAN+rVV10 that didn't meet its tolerances
atoms  volume (Å³ an atom)
38     12.351

The state that goes on, after relaxation of the cell and atoms in r²SCAN+D4, polymorph S16
state    atoms  volume (Å³ an atom)  space group  E (eV)        gap (eV)  moments (μB)
start 1  38     11.992               P1           -51482.49433  0.0       Ti +0.23,-0.28,+0.06

The lowest order after its own relaxation in r²SCAN+D4, polymorph S16
state         atoms  volume (Å³ an atom)  space group  E (eV)        gap (eV)  moments (μB)
lowest order  38     11.967               P1           -51482.49371  0.0       Ti +0.21,-0.28,+0.05

